# Thermal expansion and heat capacity: V2Fe5Te2S8, polymorph S938

The nominal charges in V2Fe5Te2S8 are V +5, Fe +2, Te -2 and S -2.

Thermal expansion and heat capacity of polymorph S938, from harmonic phonons in the learned potential
| At 300 K | Value | Error bar | The bar covers |
| --- | --- | --- | --- |
| Volume expansion, first order (10⁻⁶/K) | 25.7 | ±5.9 | supercell, mesh and strain; the two theories |
| Volume expansion, quasi-harmonic over volume (10⁻⁶/K) | 20.6 | ±5.0 | the two theories; the fit's range |
| Grüneisen parameter, αBV/Cv | 0.66 | ±0.15 | supercell, mesh and strain; the two theories |
| Cp (J/(K mol of atoms)) | 23.23 | ±0.08 | supercell, mesh and strain; the expansion's bar |
| Vibrational entropy (J/(K mol of atoms)) | 33.20 | ±0.04 | supercell, mesh and strain |
| Static bulk modulus (GPa) | 54.9 | ±0.1 | supercell, mesh and strain |
| Bulk modulus, quasi-harmonic over volume (GPa) | 64.7 | ±0.2 | the fit's range |
| Cp (J/(g K)) | 0.442 | ±0.001 | supercell, mesh and strain; the expansion's bar |
| Debye temperature of the hot limit, from the mean square frequency (K) | 375 | not calculated | nothing |

Linear expansion of S938 at 300 K, to first order (10⁻⁶/K)
| Run | Along a | Along b | Along c | Least principal value | Middle | Greatest |
| --- | --- | --- | --- | --- | --- | --- |
| Main | 1.0 | 14.4 | 10.2 | 1.0 | 10.2 | 14.4 |
| Repeated with other settings | 4.8 | 14.9 | 9.1 | 4.8 | 8.8 | 15.1 |

Against temperature
| T (K) | Volume expansion, first order (10⁻⁶/K) | Volume expansion, quasi-harmonic over volume (10⁻⁶/K) | Cp, first order (J/(g K)) | Bulk modulus, quasi-harmonic over volume (GPa) |
| --- | --- | --- | --- | --- |
| 100 | 12.2 | 11.7 | 0.282 | 58.5 |
| 200 | 22.5 | 19.7 | 0.405 | 61.6 |
| 300 | 25.7 | 20.6 | 0.442 | 64.7 |
| 400 | 26.9 | 19.9 | 0.458 | 67.7 |
| 600 | 27.9 | 17.7 | 0.471 | 73.7 |
| 900 | 28.3 | 14.6 | 0.480 | 82.5 |

Sources of the error bar on the first-order volume expansion of S938, added in quadrature
| Source | Arithmetic | Change (10⁻⁶/K) |
| --- | --- | --- |
| supercell, mesh and strain | 28.70 − 25.66 | 3.04 |
| the two theories | 20.65 − 25.66 | −5.01 |

Limits and warnings
No bar covers anharmonicity beyond the quasi-harmonic level or the functional's error.
With the force constants interpolated between the supercell's own wave vectors, S938 has imaginary modes down to 1.80i THz, which are left out of any sum that meets them. At q = (1/4, 1/4, 0) in the conventional cell's reciprocal axes, interpolation gives 1.61i THz, and a supercell that holds that wave vector gives 2.12i THz. So the structure may distort when cold, and values that hang on the lowest modes are unsure.
The potential has no spins, so magnetic order, its heat capacity and its coupling to the lattice are left out.
In S938 48% of the rms force at 600 K isn't harmonic, so its values at that temperature and above are rough.
For Te in S938 42% of the rms force isn't harmonic at 300 K, so that element's motion is rough from there.
No separate long-range electric term is added to the phonons, so the splitting of longitudinal from transverse optical modes is missing at Γ and rough near it.
Values above room temperature assume that the phase survives. The electrons' heat capacity is left out.

Wall time and hardware
The relaxation and the phonons at rest, under strain and at each volume, with their tests, in the learned potential, for S938 (34 atoms in the cell): 218 s on one H100 and 20 CPU cores, both shared with up to five other calculations.


The quasi-harmonic bulk modulus rises on warming here, which is suspect. The scan over volume keeps the shape of least static
  energy at each volume, and not that of least free energy. In another structure, where that was tested by freeing all six
  strains, it had left the expansion above 300 K too low. So the quasi-harmonic values are rough, most of all when hot.